# Powder patterns and thermal motion: Si3SnHgSe9, polymorph F2

DFT here is VASP in r²SCAN+rVV10.

The nominal charges in Si3SnHgSe9 are Si +4, Sn +4, Hg +2 and Se -2.

Conventional cell of ordering F2-1 at 300 K, from DFT's static cell and the learned potential's expansion by zero-point and thermal motion together
Polymorph F2 is an ensemble of orderings. Patterns were simulated for ordering F2-1 (P1, 28 atoms) and ordering F2-5 (P1, 56 atoms), which stand for 92% and 8% of its weight at 300 K, each for itself and for any uncalculated orderings that are assigned to it. The drawn pattern is their sum with those weights. Each is a periodic ordering, so disorder within a crystal isn't included. The tables here are for ordering F2-1 alone.
| Space group | a (Å) | b | c | α (°) | β | γ |
| --- | --- | --- | --- | --- | --- | --- |
| P1 | 6.725 | 6.775 | 19.748 | 84.1 | 80.6 | 60.2 |

Its highest X-ray peaks from 2θ = 3.1° to 70°, simulated for a wavelength of 1.5406 Å and lines 0.12° wide, each given by the reflection that adds the most at its top, and how far the learned potential's own cell would shift that
| h k l | d (Å) | 2θ (°) | Peak's height (highest = 100) | Shift in 2θ (°) |
| --- | --- | --- | --- | --- |
| 0 0 1 | 19.474 | 4.53 | 100 | 0.04 |
| 2 1 1 | 3.362 | 26.49 | 34 | 0.17 |
| −1 1 1 | 3.297 | 27.02 | 33 | 0.29 |
| 0 0 6 | 3.246 | 27.46 | 74 | 0.26 |
| 2 0 1 | 2.918 | 30.61 | 51 | 0.25 |
| 3 3 2 | 1.944 | 46.68 | 33 | 0.30 |

Mean square displacements in ordering F2-1 at 300 K, in the learned potential (Å²)
| Si | Se | Sn | Hg |
| --- | --- | --- | --- |
| 0.0132 | 0.0180 | 0.0146 | 0.0310 |

Limits and warnings
Texture, absorption, anomalous scattering and diffuse scattering are left out.
No thermal expansion could be calculated for ordering F2-5, so its cell is the static one, and a warm sample's lines would shift.
Each ordering is periodic, so lines that come only from its order would be weaker, broader or absent in a disordered sample.
Neutrons are strongly absorbed by natural Hg, and that absorption is left out.
With the force constants interpolated between the supercell's own wave vectors, ordering F2-1 has imaginary modes down to 0.47i THz, which are left out of any sum that meets them. At q = (5/37, 2/37, 10/37) in the conventional cell's reciprocal axes, interpolation gives 0.47i THz, and a supercell that holds that wave vector gives 0.38 THz. So that mode is an artefact of the interpolation. False softness tends to overstate the atoms' thermal motion, and makes other values that hang on the lowest modes less sure.
With the force constants interpolated between the supercell's own wave vectors, ordering F2-5 has imaginary modes down to 0.41i THz, which are left out of any sum that meets them. At q = (−1/19, −2/19, −2/19) in the conventional cell's reciprocal axes, interpolation gives 0.41i THz, and a supercell that holds that wave vector gives 0.24 THz. So that mode is an artefact of the interpolation. False softness tends to overstate the atoms' thermal motion, and makes other values that hang on the lowest modes less sure.
For Hg in ordering F2-1 45% of the rms force isn't harmonic at 300 K, so that element's motion is rough from there.
For Hg in ordering F2-5 62% of the rms force isn't harmonic at 600 K, so that element's motion is rough from there.
No separate long-range electric term is added to the phonons, so the splitting of longitudinal from transverse optical modes is missing at Γ and rough near it.
